# A swap for S43: K2CrPdO5

Its self-consistent runs, the preliminary ones and those for corrections included. Energies and band edges depend on the cutoff and k-points, and different programs and functionals share no zero. A gap that is reported also takes in k-points off these meshes
| Program | Functional | Cutoff (eV) | Cell | Å³/atom | k-points | Energy (eV) | Band edges on its mesh (eV) | Pressure (GPa) | Largest force (eV/Å) |
| --- | --- | --- | --- | --- | --- | --- | --- | --- | --- |
| Our DFT code | r2scan+rvv10 | 500 | K8Pd4Cr4O20 | 15.037 | 10 | −65172.99676 | 6.8043 7.8404 | −0.041 | 0.0748 |
| Our DFT code | r2scan+rvv10 | 500 | K8Pd4Cr4O20 | 15.039 | 10 | −65172.99744 | 6.8061 7.8437 | 0.006 | 0.0084 |
| Our DFT code | r2scan+rvv10 | 500 | K8Pd4Cr4O20 | 15.039 | 30 | −65172.99743 | 6.8170 7.8425 | 0.006 | 0.0084 |
| Our DFT code | r2scan+rvv10 | 500 | K16Pd8Cr8O40 | 15.039 | 5 | −130344.34825 | 7.0054 7.5940 | 0.510 | 0.0135 |
| Our DFT code | r2scan+rvv10 (spin) | 500 | K16Pd8Cr8O40 | 15.039 | 5 | −130344.34825 | 7.0054 7.5940 | 0.510 | 0.0135 |
| Our DFT code | r2scan+rvv10 | 500 | K16Pd8Cr8O40 | 15.039 | 5 | −130344.26779 | 6.7900 7.6124 | −0.122 | 0.0050 |
| Our DFT code | r2scan+rvv10 (spin) | 500 | K16Pd8Cr8O40 | 15.039 | 5 | −130344.26779 | 6.7900 7.6124 | −0.122 | 0.0050 |
| Our DFT code | r2scan+rvv10 | 500 | K16Pd8Cr8O40 | 15.039 | 4 | −130343.26603 | 7.3765 7.4698 | 0.394 | 0.0181 |
| Our DFT code | r2scan+rvv10 (spin) | 500 | K16Pd8Cr8O40 | 15.039 | 4 | −130343.26677 | 7.4119 7.4611 | 0.404 | 0.0247 |
| Our DFT code | r2scan+rvv10 | 500 | K8Pd4Cr4O20 | 15.039 | 16 | −65172.99750 | 6.8170 7.8507 | 0.006 | 0.0084 |
| Our DFT code | r2scan+rvv10 | 500 | K8Pd4Cr4O20 | 15.039 | 10 | −65172.99744 | 6.8061 7.8437 |  |  |
| Our DFT code | r2scan+rvv10 | 500 | K8Pd4Cr4O20 | 15.039 | 8 | −65172.99746 | 6.8008 7.8507 | 0.005 | 0.0084 |
| Our DFT code | r2scan+rvv10 | 500 | K16Pd8Cr8O40 | 15.039 | 10 | −130344.34834 | 7.0058 7.5932 | 0.510 | 0.0135 |
| Our DFT code | r2scan+rvv10 | 500 | K16Pd8Cr8O40 | 15.039 | 10 | −130344.26785 | 6.7945 7.6124 | −0.122 | 0.0050 |
| Our DFT code | r2scan+rvv10 | 500 | K16Pd8Cr8O40 | 15.039 | 5 | −130345.99488 | 6.7996 7.8502 | 0.006 | 0.0088 |
